# Searches of neighbouring compositions: Lu2Cr3I12F3

DFT here is VASP in r²SCAN+rVV10. “The potential” is a learned interatomic potential.

Lu2Cr4I15F3, as DFT relaxed it:
P1; a 6.782, b 11.900, c 21.823, α 105.8, β 98.9, γ 90.1
Lu 0.009 0.358 0.669
Lu 0.511 0.519 0.670
Lu 0.510 0.815 0.670
Lu 0.010 0.972 0.669
Cr 0.494 0.843 0.004
Cr 0.997 0.998 0.328
Cr 0.497 0.175 0.003
Cr 0.496 0.165 0.328
Cr 0.997 0.342 0.003
Cr 0.495 0.497 0.326
Cr 0.994 0.675 0.004
Cr 0.997 0.665 0.328
I 0.783 0.146 0.926
I 0.810 0.470 0.927
I 0.285 0.294 0.927
I 0.684 0.047 0.079
I 0.705 0.721 0.080
I 0.206 0.872 0.080
I 0.893 0.857 0.766
I 0.873 0.201 0.746
I 0.640 0.318 0.570
I 0.139 0.124 0.591
I 0.380 0.370 0.401
I 0.861 0.194 0.404
I 0.858 0.544 0.403
I 0.132 0.117 0.251
I 0.610 0.293 0.251
I 0.633 0.968 0.253
I 0.280 0.648 0.927
I 0.310 0.971 0.927
I 0.780 0.794 0.927
I 0.184 0.546 0.079
I 0.207 0.221 0.079
I 0.709 0.371 0.079
I 0.380 0.412 0.769
I 0.127 0.759 0.574
I 0.886 0.870 0.404
I 0.362 0.693 0.403
I 0.360 0.047 0.405
I 0.633 0.619 0.251
I 0.112 0.794 0.253
I 0.131 0.469 0.251
F 0.818 0.494 0.708
F 0.705 0.909 0.630
F 0.315 0.950 0.709
F 0.435 0.692 0.721
F 0.203 0.457 0.632
F 0.587 0.642 0.620
Lu has 6 I/F at 2.15–3.06 Å; Cr has 6 I at 2.71–2.73 Å.

The relaxation of Lu2Cr4I15F3 on the coarser k-mesh, printed by the script:
step    energy/eV  volume/Å³  force/(eV/Å)  pressure/GPa  cycles
   1  -1093.20818   1633.498        0.2578         0.933      32
   2  -1093.25257   1660.328        0.2551         0.679      20
   3  -1093.33423   1671.763        0.0156         0.083      21
   4  -1093.33602   1672.676        0.0084         0.052      23

VASP's OSZICAR for Lu2Cr4I15F3, on the final 4×2×1 k-mesh:
       N       E                     dE             d eps       ncg     rms          rms(c)
DAV:   1     0.106910754332E+05    0.10691E+05   -0.14123E+05 11632   0.310E+03
DAV:   2     0.371018537009E+04   -0.69809E+04   -0.60767E+04 10024   0.151E+03
DAV:   3     0.804100976319E+02   -0.36298E+04   -0.34533E+04 12040   0.775E+02
DAV:   4    -0.947462267653E+03   -0.10279E+04   -0.96278E+03 13480   0.437E+02
DAV:   5    -0.117826283209E+04   -0.23080E+03   -0.22111E+03 13416   0.262E+02
DAV:   6    -0.121444486863E+04   -0.36182E+02   -0.34646E+02 13720   0.861E+01    0.585E+01
DAV:   7    -0.108426827853E+04    0.13018E+03   -0.24259E+02 12568   0.938E+01    0.330E+01
DAV:   8    -0.109044823689E+04   -0.61800E+01   -0.64880E+01 13424   0.366E+01    0.246E+01
DAV:   9    -0.109229908645E+04   -0.18508E+01   -0.18969E+01 12664   0.385E+01    0.157E+01
DAV:  10    -0.109281663621E+04   -0.51755E+00   -0.98058E+00 13104   0.232E+01    0.742E+00
DAV:  11    -0.109358588500E+04   -0.76925E+00   -0.67120E+00 12592   0.146E+01    0.553E+00
DAV:  12    -0.109346816808E+04    0.11772E+00   -0.16352E+00 12472   0.130E+01    0.239E+00
DAV:  13    -0.109360979879E+04   -0.14163E+00   -0.14016E+00 12992   0.442E+00    0.160E+00
DAV:  14    -0.109362527965E+04   -0.15481E-01   -0.21726E-01 13392   0.234E+00    0.144E+00
DAV:  15    -0.109362962072E+04   -0.43411E-02   -0.89016E-02 12984   0.152E+00    0.111E+00
DAV:  16    -0.109362740528E+04    0.22154E-02   -0.54659E-02 11728   0.155E+00    0.459E-01
DAV:  17    -0.109363053996E+04   -0.31347E-02   -0.27491E-02 11600   0.103E+00    0.272E-01
DAV:  18    -0.109363164475E+04   -0.11048E-02   -0.17396E-02 13264   0.472E-01    0.290E-01
DAV:  19    -0.109363205591E+04   -0.41116E-03   -0.36633E-03 12360   0.253E-01    0.284E-01
DAV:  20    -0.109363216775E+04   -0.11183E-03   -0.90551E-04 11032   0.113E-01    0.294E-01
DAV:  21    -0.109363233643E+04   -0.16868E-03   -0.22172E-04  9680   0.872E-02    0.306E-01
DAV:  22    -0.109363215374E+04    0.18269E-03   -0.74192E-05  6792   0.119E-01    0.293E-01
DAV:  23    -0.109363349237E+04   -0.13386E-02   -0.46071E-04  9800   0.560E-01    0.421E-01
DAV:  24    -0.109363498214E+04   -0.14898E-02   -0.20381E-03 11192   0.105E+00    0.724E-01
DAV:  25    -0.109363349180E+04    0.14903E-02   -0.84963E-04 10520   0.430E-01    0.634E-01
DAV:  26    -0.109363241703E+04    0.10748E-02   -0.53274E-04 10576   0.424E-01    0.565E-01
DAV:  27    -0.109363185742E+04    0.55961E-03   -0.47633E-04 10192   0.562E-01    0.577E-01
DAV:  28    -0.109363277260E+04   -0.91518E-03   -0.88168E-04 11016   0.234E-01    0.734E-01
DAV:  29    -0.109363300000E+04   -0.22740E-03   -0.77185E-04 10328   0.958E-02    0.777E-01
DAV:  30    -0.109363297121E+04    0.28791E-04   -0.12311E-04  6880   0.506E-02    0.772E-01
DAV:  31    -0.109363301078E+04   -0.39572E-04   -0.24246E-05  6112   0.320E-02    0.775E-01
DAV:  32    -0.109363290683E+04    0.10395E-03   -0.50268E-06  5024   0.453E-02    0.766E-01
DAV:  33    -0.109363250786E+04    0.39897E-03   -0.44891E-05  6304   0.166E-01    0.711E-01
DAV:  34    -0.109363109508E+04    0.14128E-02   -0.11516E-03 11176   0.343E-01    0.498E-01
DAV:  35    -0.109363100903E+04    0.86049E-04   -0.44503E-04  8872   0.229E-01    0.447E-01
DAV:  36    -0.109363109058E+04   -0.81555E-04   -0.48142E-04  7544   0.745E-02    0.416E-01
DAV:  37    -0.109363109262E+04   -0.20324E-05   -0.79571E-05  6376   0.441E-02
   1 F= -.10936311E+04 E0= -.10936311E+04  d E =-.100380E-16  mag=    24.0001

LuCr2I7F2, as DFT relaxed it:
P1; a 6.785, b 7.011, c 17.310, α 83.1, β 80.1, γ 73.8
Lu 0.310 0.950 0.475
Lu 0.736 0.989 0.556
Cr 0.582 0.057 0.760
Cr 0.040 0.032 0.877
Cr 0.950 0.989 0.112
Cr 0.404 0.968 0.230
I 0.147 0.737 0.224
I 0.581 0.705 0.348
I 0.057 0.643 0.491
I 0.423 0.319 0.641
I 0.845 0.286 0.764
I 0.322 0.822 0.764
I 0.302 0.266 0.871
I 0.779 0.245 0.994
I 0.210 0.218 0.116
I 0.784 0.800 0.870
I 0.210 0.774 0.994
I 0.688 0.755 0.119
I 0.666 0.202 0.222
I 0.131 0.202 0.340
F 0.014 0.093 0.538
F 0.504 0.823 0.563
F 0.765 0.904 0.676
F 0.545 0.109 0.465
Lu has 6 I/F at 2.11–3.07 Å; Cr has 6 I/F at 1.96–2.78 Å.

The relaxation of LuCr2I7F2 on the coarser k-mesh, printed by the script:
step   energy/eV  volume/Å³  force/(eV/Å)  pressure/GPa  cycles
   1   -528.5237      760.2        0.2691         0.818      26
   2  -528.54082    775.483        0.2679         0.527      21
   3  -528.57635    777.141        0.0684        -0.036      18
   4  -528.57735    774.689        0.0405         0.033      24
   5  -528.57801    776.474        0.0312        -0.006      18

VASP's OSZICAR for LuCr2I7F2, on the final 4×4×2 k-mesh:
       N       E                     dE             d eps       ncg     rms          rms(c)
DAV:   1     0.425906958060E+04    0.42591E+04   -0.86046E+04 19495   0.318E+03
DAV:   2     0.112100245146E+04   -0.31381E+04   -0.28153E+04 16976   0.137E+03
DAV:   3    -0.189231015833E+03   -0.13102E+04   -0.12331E+04 21508   0.670E+02
DAV:   4    -0.532422538511E+03   -0.34319E+03   -0.32695E+03 22948   0.355E+02
DAV:   5    -0.586624791874E+03   -0.54202E+02   -0.52375E+02 23032   0.143E+02
DAV:   6    -0.594972668435E+03   -0.83479E+01   -0.80459E+01 23192   0.569E+01    0.404E+01
DAV:   7    -0.525715957263E+03    0.69257E+02   -0.95127E+01 21160   0.894E+01    0.231E+01
DAV:   8    -0.527459241492E+03   -0.17433E+01   -0.24404E+01 22368   0.371E+01    0.175E+01
DAV:   9    -0.528177851439E+03   -0.71861E+00   -0.81312E+00 22360   0.344E+01    0.111E+01
DAV:  10    -0.528449545115E+03   -0.27169E+00   -0.46196E+00 22680   0.213E+01    0.587E+00
DAV:  11    -0.528600165703E+03   -0.15062E+00   -0.18450E+00 20424   0.141E+01    0.375E+00
DAV:  12    -0.528608438500E+03   -0.82728E-02   -0.13041E+00 20784   0.139E+01    0.161E+00
DAV:  13    -0.528628614854E+03   -0.20176E-01   -0.35589E-01 20952   0.666E+00    0.106E+00
DAV:  14    -0.528632525769E+03   -0.39109E-02   -0.11866E-01 22336   0.254E+00    0.897E-01
DAV:  15    -0.528636823783E+03   -0.42980E-02   -0.56430E-02 22440   0.149E+00    0.704E-01
DAV:  16    -0.528635797528E+03    0.10263E-02   -0.12688E-02 20064   0.171E+00    0.212E-01
DAV:  17    -0.528636687393E+03   -0.88986E-03   -0.69642E-03 20560   0.831E-01    0.204E-01
DAV:  18    -0.528636780488E+03   -0.93096E-04   -0.34783E-03 22192   0.341E-01    0.197E-01
DAV:  19    -0.528636569336E+03    0.21115E-03   -0.73571E-04 19976   0.275E-01    0.129E-01
DAV:  20    -0.528636247523E+03    0.32181E-03   -0.30103E-04 20752   0.276E-01    0.508E-02
DAV:  21    -0.528636200195E+03    0.47329E-04   -0.46353E-04 20808   0.169E-01    0.389E-02
DAV:  22    -0.528636208159E+03   -0.79639E-05   -0.14530E-04 15424   0.131E-01    0.261E-02
DAV:  23    -0.528636213099E+03   -0.49408E-05   -0.48312E-05 12440   0.854E-02
   1 F= -.52863621E+03 E0= -.52863621E+03  d E =-.146296E-45  mag=    12.0000

Lu3Cr3I14F4, as DFT relaxed it:
P1; a 7.227, b 11.820, c 11.823, α 117.9, β 91.2, γ 107.4
Lu 0.021 0.517 0.360
Lu 0.003 0.799 0.340
Lu 0.009 0.499 0.645
Cr 0.022 0.174 0.015
Cr 0.994 0.153 0.668
Cr 0.021 0.831 0.004
I 0.741 0.963 0.433
I 0.263 0.680 0.908
I 0.773 0.653 0.072
I 0.267 0.967 0.242
I 0.809 0.002 0.096
I 0.775 0.678 0.758
I 0.284 0.355 0.251
I 0.228 0.307 0.571
I 0.776 0.323 0.096
I 0.233 0.995 0.605
I 0.774 0.016 0.778
I 0.232 0.322 0.909
I 0.251 0.015 0.944
I 0.755 0.306 0.720
F 0.181 0.677 0.320
F 0.846 0.417 0.454
F 0.181 0.605 0.554
F 0.847 0.644 0.385
Lu has 6 I/F at 2.14–2.98 Å; Cr has 6 I at 2.70–2.80 Å.

The relaxation of Lu3Cr3I14F4 on the coarser k-mesh, printed by the script:
step   energy/eV  volume/Å³  force/(eV/Å)  pressure/GPa  cycles
   1  -552.67835    820.709        0.2788         0.715      26
   2  -552.68356    837.182        0.3157         0.408      21
   3   -552.7132    836.733        0.1148         0.007      23
   4  -552.71501    837.198        0.0924        -0.174      22
   5  -552.71804    836.009        0.0219        -0.016      22

VASP's OSZICAR for Lu3Cr3I14F4, on the final 4×3×3 k-mesh:
       N       E                     dE             d eps       ncg     rms          rms(c)
DAV:   1     0.485779289243E+04    0.48578E+04   -0.80175E+04 19152   0.352E+03
DAV:   2     0.151689354673E+04   -0.33409E+04   -0.29453E+04 14235   0.154E+03
DAV:   3    -0.897356759669E+02   -0.16066E+04   -0.15127E+04 19790   0.701E+02
DAV:   4    -0.532283449890E+03   -0.44255E+03   -0.42133E+03 22378   0.342E+02
DAV:   5    -0.604417937434E+03   -0.72134E+02   -0.70078E+02 22776   0.146E+02
DAV:   6    -0.613264109453E+03   -0.88462E+01   -0.85949E+01 22792   0.621E+01    0.375E+01
DAV:   7    -0.550806931532E+03    0.62457E+02   -0.75208E+01 21120   0.774E+01    0.222E+01
DAV:   8    -0.551918366993E+03   -0.11114E+01   -0.17965E+01 22328   0.331E+01    0.164E+01
DAV:   9    -0.552355153029E+03   -0.43679E+00   -0.68414E+00 22240   0.303E+01    0.101E+01
DAV:  10    -0.552575860458E+03   -0.22071E+00   -0.37428E+00 21864   0.216E+01    0.568E+00
DAV:  11    -0.552687207132E+03   -0.11135E+00   -0.15151E+00 19448   0.133E+01    0.340E+00
DAV:  12    -0.552693428147E+03   -0.62210E-02   -0.10891E+00 20280   0.124E+01    0.146E+00
DAV:  13    -0.552722795781E+03   -0.29368E-01   -0.36950E-01 19576   0.579E+00    0.101E+00
DAV:  14    -0.552730210942E+03   -0.74152E-02   -0.13590E-01 21456   0.224E+00    0.887E-01
DAV:  15    -0.552733846577E+03   -0.36356E-02   -0.51261E-02 22032   0.112E+00    0.745E-01
DAV:  16    -0.552731530002E+03    0.23166E-02   -0.13230E-02 19144   0.158E+00    0.238E-01
DAV:  17    -0.552733553365E+03   -0.20234E-02   -0.92950E-03 20776   0.909E-01    0.186E-01
DAV:  18    -0.552733682438E+03   -0.12907E-03   -0.32717E-03 21872   0.318E-01    0.185E-01
DAV:  19    -0.552733404099E+03    0.27834E-03   -0.68482E-04 18368   0.329E-01    0.133E-01
DAV:  20    -0.552733050033E+03    0.35407E-03   -0.79794E-04 19384   0.395E-01    0.496E-02
DAV:  21    -0.552733104041E+03   -0.54009E-04   -0.89192E-04 19008   0.165E-01    0.375E-02
DAV:  22    -0.552733062778E+03    0.41264E-04   -0.13137E-04 13288   0.148E-01    0.250E-02
DAV:  23    -0.552733039390E+03    0.23387E-04   -0.61976E-05 12672   0.142E-01    0.108E-02
DAV:  24    -0.552733024043E+03    0.15348E-04   -0.56562E-05 13600   0.976E-02    0.913E-03
DAV:  25    -0.552733033537E+03   -0.94941E-05   -0.37568E-05 12320   0.511E-02    0.749E-03
DAV:  26    -0.552733035616E+03   -0.20790E-05   -0.11331E-05  9888   0.313E-02
   1 F= -.55273304E+03 E0= -.55273304E+03  d E =-.253713E-20  mag=     9.0000

The lowest states of the two searches for Lu3Cr5I19F5, in the potential:
group  atoms  Å³/atom  meV/atom
P1        64    33.32       0.0
P1        64    33.68       0.3
P1        64    33.32       4.2
P1        64    33.57       4.2
P1        64    33.34       6.3
P1        64    33.53       7.5
P1        32    33.31       7.6
P1        32    33.40       8.3
P1        64    33.58       8.4
P1        32    33.61       8.8
P1        32    34.05       9.1
P1        32    32.63      10.0

The lowest of them:
P1; a 13.438, b 13.473, c 14.142, α 72.0, β 81.4, γ 61.1
Lu 0.461 0.704 0.765
Lu 0.309 0.030 0.768
Lu 0.807 0.050 0.250
Lu 0.925 0.228 0.252
Lu 0.768 0.524 0.253
Lu 0.312 0.551 0.763
Cr 0.459 0.197 0.750
Cr 0.464 0.709 0.242
Cr 0.958 0.713 0.756
Cr 0.771 0.560 0.753
Cr 0.791 0.043 0.756
Cr 0.961 0.696 0.256
Cr 0.949 0.218 0.767
Cr 0.460 0.208 0.250
Cr 0.285 0.042 0.253
Cr 0.296 0.536 0.252
I 0.625 0.240 0.642
I 0.317 0.650 0.370
I 0.465 0.087 0.617
I 0.624 0.003 0.867
I 0.308 0.409 0.636
I 0.967 0.821 0.375
I 0.450 0.589 0.127
I 0.616 0.752 0.109
I 0.804 0.647 0.378
I 0.914 0.358 0.884
I 0.123 0.746 0.632
I 0.785 0.416 0.649
I 0.948 0.584 0.648
I 0.622 0.015 0.373
I 0.805 0.916 0.634
I 0.952 0.843 0.870
I 0.628 0.749 0.615
I 0.788 0.678 0.867
I 0.128 0.729 0.138
I 0.792 0.162 0.878
I 0.287 0.916 0.626
I 0.956 0.570 0.140
I 0.131 0.502 0.372
I 0.114 0.028 0.896
I 0.810 0.900 0.132
I 0.452 0.312 0.884
I 0.949 0.096 0.646
I 0.116 0.253 0.651
I 0.452 0.836 0.363
I 0.620 0.250 0.123
I 0.291 0.908 0.141
I 0.449 0.083 0.137
I 0.119 0.523 0.882
I 0.116 0.018 0.377
I 0.298 0.409 0.136
I 0.459 0.336 0.364
I 0.122 0.235 0.126
I 0.298 0.164 0.366
F 0.419 0.846 0.830
F 0.804 0.400 0.171
F 0.604 0.566 0.309
F 0.817 0.155 0.332
F 0.624 0.574 0.822
F 0.438 0.600 0.689
F 0.875 0.350 0.340
F 0.352 0.135 0.821
F 0.346 0.640 0.847
F 0.912 0.125 0.170
Lu has 6 I/F at 2.10–3.02 Å; Cr has 6 I/F at 2.01–2.77 Å.

The lowest states of the two searches for Lu3Cr4I17F4, in the potential:
group  atoms  Å³/atom  meV/atom
P1        56    34.50       0.0
P1        56    34.31       4.7
P1        56    34.81       5.1
P1        56    33.98       5.1
P1        56    34.54       6.3
P1        56    34.53       6.5
P1        56    34.35       7.6
P1        56    34.35       7.8
P1        56    34.42       9.5
P1        56    34.92      10.3
P1        56    34.71      11.8
P1        56    34.79      12.8

The lowest of them:
P1; a 12.386, b 12.479, c 12.534, α 92.3, β 91.7, γ 93.0
Lu 0.663 0.528 0.943
Lu 0.557 0.141 0.414
Lu 0.852 0.300 0.972
Lu 0.069 0.241 0.816
Lu 0.459 0.552 0.127
Lu 0.390 0.376 0.360
Cr 0.713 0.716 0.736
Cr 0.996 0.851 0.284
Cr 0.949 0.666 0.532
Cr 0.276 0.992 0.856
Cr 0.237 0.794 0.091
Cr 0.517 0.945 0.666
Cr 0.811 0.098 0.226
Cr 0.142 0.430 0.568
I 0.057 0.004 0.819
I 0.716 0.763 0.951
I 0.930 0.701 0.747
I 0.245 0.777 0.875
I 0.019 0.802 0.073
I 0.323 0.143 0.361
I 0.984 0.880 0.501
I 0.212 0.827 0.304
I 0.167 0.647 0.555
I 0.526 0.908 0.451
I 0.300 0.960 0.643
I 0.614 0.293 0.926
I 0.263 0.009 0.070
I 0.494 0.983 0.878
I 0.457 0.791 0.121
I 0.828 0.066 0.011
I 0.592 0.104 0.186
I 0.926 0.451 0.545
I 0.550 0.162 0.646
I 0.792 0.141 0.440
I 0.734 0.928 0.699
I 0.095 0.215 0.583
I 0.220 0.573 0.093
I 0.849 0.317 0.208
I 0.024 0.068 0.263
I 0.154 0.405 0.350
I 0.497 0.730 0.696
I 0.134 0.467 0.785
I 0.360 0.411 0.594
I 0.302 0.212 0.861
I 0.782 0.882 0.251
I 0.464 0.603 0.364
I 0.947 0.641 0.315
I 0.731 0.666 0.525
F 0.820 0.465 0.964
F 0.899 0.259 0.814
F 0.024 0.292 0.972
F 0.419 0.401 0.195
F 0.682 0.566 0.781
F 0.491 0.536 0.962
F 0.628 0.541 0.111
F 0.539 0.307 0.396
Lu has 6 I/F at 2.11–3.01 Å; Cr has 6 I/F at 1.99–2.76 Å.

The lowest states of the two searches for LuCr2I7F2, in the potential:
group  atoms  Å³/atom  meV/atom
P1        24    31.68       0.0
Cm        24    32.05       1.3
P1        24    30.56       1.6
Cm        24    32.06       1.6
P1        24    30.64       1.7
P1        24    30.60       1.8
P1        24    33.66      15.0
P1        24    33.06      16.1
P1        24    33.53      17.1
P1        24    32.93      18.1
P1        24    33.27      19.1
P1        24    32.41      20.5

The lowest of them:
P1; a 6.713, b 6.957, c 17.329, α 83.3, β 80.2, γ 72.8
Lu 0.308 0.954 0.473
Lu 0.732 0.986 0.558
Cr 0.583 0.054 0.762
Cr 0.041 0.029 0.879
Cr 0.952 0.989 0.110
Cr 0.405 0.971 0.229
I 0.153 0.738 0.222
I 0.588 0.709 0.345
I 0.063 0.643 0.487
I 0.415 0.319 0.645
I 0.841 0.284 0.767
I 0.326 0.816 0.767
I 0.301 0.264 0.874
I 0.775 0.246 0.994
I 0.209 0.221 0.115
I 0.788 0.795 0.871
I 0.217 0.770 0.995
I 0.693 0.754 0.118
I 0.664 0.207 0.220
I 0.128 0.207 0.338
F 0.007 0.095 0.536
F 0.500 0.824 0.562
F 0.769 0.900 0.676
F 0.540 0.112 0.467
Lu has 6 I/F at 2.09–3.05 Å; Cr has 6 I/F at 1.97–2.75 Å.

The lowest states of the two searches for Lu3Cr3I14F4, in the potential:
group  atoms  Å³/atom  meV/atom
P1        24    34.20       0.0
P1        24    34.15       0.2
P1        48    33.94       4.9
P1        24    32.79       5.0
P1        24    32.77       5.3
P1        24    32.82       5.6
P1        24    32.91       5.7
P1        24    32.88       6.0
P1        48    34.16       6.7
P1        48    34.26       7.2
P1        24    32.65       8.5
P1        48    34.17       9.0

The lowest of them:
P1; a 7.136, b 11.756, c 11.758, α 117.8, β 106.9, γ 91.3
Lu 0.981 0.642 0.484
Lu 0.995 0.659 0.200
Lu 0.990 0.355 0.500
Cr 0.979 0.986 0.827
Cr 0.003 0.332 0.846
Cr 0.980 0.996 0.170
I 0.255 0.566 0.031
I 0.736 0.091 0.322
I 0.228 0.926 0.345
I 0.733 0.759 0.034
I 0.196 0.906 0.999
I 0.226 0.241 0.320
I 0.721 0.750 0.651
I 0.767 0.427 0.692
I 0.228 0.906 0.678
I 0.762 0.394 0.004
I 0.226 0.223 0.982
I 0.766 0.090 0.679
I 0.749 0.057 0.988
I 0.244 0.278 0.691
F 0.820 0.680 0.325
F 0.154 0.545 0.582
F 0.821 0.448 0.397
F 0.153 0.614 0.354
Lu has 6 I/F at 2.12–2.98 Å; Cr has 6 I at 2.69–2.77 Å.

The lowest states of the two searches for Lu2Cr4I15F3, in the potential:
group  atoms  Å³/atom  meV/atom
P1        48    34.03       0.0
P1        48    34.02       0.3
P1        48    33.89       2.1
P1        48    33.84       2.2
P1        48    33.95       2.7
P1        48    34.10       3.1
P1        24    33.39      23.4
P1        48    33.53      23.6
P1        24    33.56      25.2
P1        24    33.80      25.6
P1        24    33.73      26.0
P1        48    33.60      31.8

The lowest of them:
P1; a 6.738, b 11.732, c 21.738, α 74.4, β 81.1, γ 89.9
Lu 0.009 0.310 0.331
Lu 0.511 0.150 0.330
Lu 0.509 0.853 0.330
Lu 0.009 0.695 0.331
Cr 0.496 0.163 0.995
Cr 0.996 0.330 0.673
Cr 0.498 0.830 0.996
Cr 0.495 0.162 0.674
Cr 0.998 0.663 0.996
Cr 0.494 0.828 0.675
Cr 0.996 0.330 0.995
Cr 0.995 0.662 0.674
I 0.785 0.783 0.072
I 0.809 0.458 0.072
I 0.286 0.633 0.072
I 0.688 0.034 0.919
I 0.706 0.361 0.919
I 0.208 0.209 0.918
I 0.892 0.907 0.234
I 0.878 0.544 0.253
I 0.638 0.254 0.431
I 0.136 0.465 0.411
I 0.378 0.032 0.599
I 0.860 0.208 0.598
I 0.857 0.860 0.598
I 0.131 0.132 0.750
I 0.610 0.958 0.750
I 0.631 0.285 0.749
I 0.283 0.283 0.071
I 0.309 0.959 0.071
I 0.784 0.134 0.071
I 0.188 0.534 0.920
I 0.208 0.860 0.920
I 0.710 0.709 0.919
I 0.382 0.357 0.231
I 0.126 0.813 0.427
I 0.883 0.535 0.597
I 0.360 0.708 0.598
I 0.359 0.358 0.596
I 0.631 0.631 0.750
I 0.112 0.458 0.749
I 0.129 0.783 0.750
F 0.819 0.212 0.293
F 0.704 0.718 0.370
F 0.314 0.755 0.292
F 0.433 0.027 0.280
F 0.202 0.174 0.368
F 0.588 0.977 0.380
Lu has 6 I/F at 2.13–3.03 Å; Cr has 6 I at 2.70–2.71 Å.

The lowest of them:
P1; a 6.872, b 7.041, c 17.777, α 99.3, β 97.1, γ 99.8
Lu 0.195 0.448 0.448
Lu 0.738 0.518 0.545
Lu 0.116 0.312 0.231
Cr 0.877 0.795 0.777
Cr 0.434 0.923 0.887
Cr 0.551 0.175 0.107
I 0.231 0.010 0.760
I 0.079 0.710 0.905
I 0.368 0.254 0.974
I 0.783 0.120 0.858
I 0.528 0.598 0.806
I 0.616 0.846 0.020
I 0.367 0.266 0.574
I 0.700 0.885 0.643
I 0.818 0.157 0.453
I 0.945 0.458 0.694
I 0.901 0.399 0.087
I 0.729 0.071 0.235
I 0.486 0.513 0.192
I 0.204 0.964 0.135
I 0.069 0.682 0.330
F 0.506 0.574 0.465
F 0.022 0.617 0.514
F 0.217 0.268 0.343
Lu has 6 I/F at 2.12–3.03 Å; Cr has 6 I at 2.71–2.75 Å.
